# A search for the first reaction for F2-1: Ge2Bi3Sb3F32

Its self-consistent runs, the preliminary ones and those for corrections included. Energies and band edges depend on the cutoff and k-points, and different programs and functionals share no zero
| Program | Functional | Cutoff (eV) | Cell | Å³/atom | k-points | Energy (eV) | Pressure (GPa) | Largest force (eV/Å) |
| --- | --- | --- | --- | --- | --- | --- | --- | --- |
| VASP | r2scan+rvv10 (spin) | 500 | Sb2F10 | 16.310 | 19 | −107.47192 |  | 0.1253 |
| VASP | r2scan+rvv10 | 600 | Sb2F10 | 13.361 | 10 | −107.70286 | 0.010 | 0.0331 |
| VASP | r2scan+rvv10 | 600 | Sb2F10 | 13.405 | 14 | −107.70492 | −0.017 | 0.0069 |
| VASP | r2scan+rvv10 | 600 | Sb2F10 | 13.405 | 71 | −107.70511 | −0.055 | 0.0065 |
| VASP | r2scan+rvv10 (spin) | 500 | Bi2Ge2F14 | 14.236 | 8 | −229.93893 |  | 0.1703 |
| VASP | r2scan+rvv10 | 600 | Bi2Ge2F14 | 13.704 | 6 | −229.97059 | 0.041 | 0.0163 |
| VASP | r2scan+rvv10 | 600 | Bi2Ge2F14 | 13.704 | 28 | −229.97036 | 0.002 | 0.0164 |
| VASP | r2scan+rvv10 (spin) | 500 | Sb2Bi2F16 | 14.417 | 14 | −262.16200 |  | 0.1628 |
| VASP | r2scan+rvv10 | 600 | Sb2Bi2F16 | 14.295 | 7 | −262.17020 | 0.096 | 0.0370 |
| VASP | r2scan+rvv10 | 600 | Sb2Bi2F16 | 14.295 | 38 | −262.17056 | 0.316 | 0.0311 |
| VASP | r2scan+rvv10 (spin) | 500 | Sb1F5 | 14.772 | 11 | −53.83589 |  | 0.1006 |
| VASP | r2scan+rvv10 | 600 | Sb1F5 | 13.246 | 9 | −53.86921 | −0.037 | 0.0068 |
| VASP | r2scan+rvv10 | 600 | Sb1F5 | 13.246 | 42 | −53.87094 | 0.016 | 0.0086 |
| VASP | r2scan+rvv10 (spin) | 500 | Pt2F8 | 13.053 | 12 | −139.07208 |  | 0.0922 |
| VASP | r2scan+rvv10 | 600 | Pt2F8 | 12.282 | 8 | −139.10681 | −0.031 | 0.0094 |
| VASP | r2scan+rvv10 | 600 | Pt2F8 | 12.282 | 42 | −139.10974 | 0.141 | 0.0145 |
| VASP | r2scan+rvv10 (spin) | 500 | Bi4Pt4F28 | 14.850 | 6 | −587.82367 |  | 0.0720 |
| VASP | r2scan+rvv10 | 600 | Bi4Pt4F28 | 14.468 | 4 | −587.74188 | 0.042 | 0.0222 |
| VASP | r2scan+rvv10 | 600 | Bi4Pt4F28 | 14.468 | 14 | −587.75936 | 0.044 | 0.0224 |
| VASP | r2scan+rvv10 (spin) | 500 | Sb1Pt7 | 15.964 | 8 | −383.57079 |  | 0.0000 |
| VASP | r2scan+rvv10 | 600 | Sb1Pt7 | 15.724 | 8 | −383.63503 | 0.259 | 0.0000 |
| VASP | r2scan+rvv10 (spin) | 500 | Sb1Pt7 | 15.724 | 16 | −383.50109 |  | 0.0000 |
| VASP | r2scan+rvv10 | 500 | Sb1Pt7 | 15.724 | 16 | −383.50109 |  | 0.0000 |
| VASP | r2scan+rvv10 | 600 | Sb1Pt7 | 15.724 | 20 | −383.56803 | 0.724 | 0.0000 |
